# A search for the first decomposition for S1: MnSnN6O18

Its self-consistent runs, the preliminary ones and those for corrections included. Energies and band edges depend on the cutoff and k-points, and different programs and functionals share no zero
| Program | Functional | Cutoff (eV) | Cell | Å³/atom | k-points | Energy (eV) | Pressure (GPa) | Largest force (eV/Å) |
| --- | --- | --- | --- | --- | --- | --- | --- | --- |
| VASP | r2scan+rvv10 (spin) | 500 | O8 | 12.975 | 12 | −45.84282 |  | 0.6843 |
| VASP | r2scan+rvv10 (spin) | 600 | O8 | 16.454 | 12 | −46.56325 | 0.070 | 0.0352 |
| VASP | r2scan+rvv10 (spin) | 600 | O8 | 16.393 | 9 | −46.56359 | 0.007 | 0.0042 |
| VASP | r2scan+rvv10 | 500 | O8 | 16.393 | 9 | −40.87265 |  | 0.2181 |
| VASP | r2scan+rvv10 (spin) | 500 | O8 | 16.393 | 9 | −46.54343 |  | 0.1065 |
| VASP | r2scan+rvv10 (spin) | 500 | O8 | 16.393 | 9 | −46.54144 |  | 0.0978 |
| VASP | r2scan+rvv10 (spin) | 500 | O16 | 16.393 | 9 | −93.06973 |  | 0.0946 |
| VASP | r2scan+rvv10 (spin) | 500 | O16 | 16.393 | 10 | −93.08538 |  | 0.0902 |
| VASP | r2scan+rvv10 (spin) | 600 | O8 | 16.393 | 26 | −46.56325 | −0.108 | 0.0045 |
| VASP | r2scan+rvv10 (spin) | 500 | O8 | 12.975 | 24 | −45.84319 |  | 0.6848 |
| VASP | r2scan+rvv10 (spin) | 500 | O8 | 12.975 | 24 | −46.15198 |  | 0.6853 |
| VASP | r2scan+rvv10 (spin) | 500 | O16 | 12.975 | 22 | −92.15458 |  | 0.7489 |
| VASP | r2scan+rvv10 (spin) | 500 | N6O12 | 13.943 | 4 | −126.93005 |  | 0.2889 |
| VASP | r2scan+rvv10 | 600 | N6O12 | 12.153 | 4 | −127.19616 | 0.095 | 0.0228 |
| VASP | r2scan+rvv10 | 600 | N6O12 | 12.153 | 11 | −127.19592 | −0.113 | 0.0236 |
| VASP | r2scan+rvv10 (spin) | 500 | Sn4Mn4O16 | 10.534 | 8 | −302.06199 |  | 0.0970 |
| VASP | r2scan+rvv10 (spin) | 600 | Sn4Mn4O16 | 10.446 | 8 | −302.14793 | 0.064 | 0.0059 |
| VASP | r2scan+rvv10 | 500 | Sn4Mn4O16 | 10.446 | 8 | −293.01881 |  | 0.5461 |
| VASP | r2scan+rvv10 (spin) | 500 | Sn4Mn4O16 | 10.446 | 8 | −302.07310 |  | 0.0176 |
| VASP | r2scan+rvv10 (spin) | 500 | Sn4Mn4O16 | 10.446 | 8 | −302.02545 |  | 0.0531 |
| VASP | r2scan+rvv10 (spin) | 500 | Sn4Mn4O16 | 10.446 | 8 | −302.06970 |  | 0.0252 |
| VASP | r2scan+rvv10 (spin) | 600 | Sn4Mn4O16 | 10.446 | 24 | −302.15066 | 0.057 | 0.0071 |
| VASP | r2scan+rvv10 (spin) | 500 | Mn2O4 | 9.216 | 24 | −67.52365 |  | 0.0808 |
| VASP | r2scan+rvv10 (spin) | 600 | Mn2O4 | 9.145 | 24 | −67.55967 | 0.190 | 0.0027 |
| VASP | r2scan+rvv10 (spin) | 600 | Mn2O4 | 9.145 | 84 | −67.56318 | 0.190 | 0.0009 |
| VASP | r2scan+rvv10 | 500 | Mn2O4 | 9.145 | 36 | −64.30268 |  | 0.3755 |
| VASP | r2scan+rvv10 (spin) | 500 | Mn2O4 | 9.145 | 36 | −67.52875 |  | 0.0042 |
| VASP | r2scan+rvv10 (spin) | 500 | Mn2O4 | 9.145 | 36 | −67.63208 |  | 0.0850 |
| VASP | r2scan+rvv10 (spin) | 500 | Mn4O8 | 9.145 | 20 | −135.22789 |  | 0.2880 |
| VASP | r2scan+rvv10 (spin) | 500 | Mn2O4 | 9.145 | 40 | −67.52808 |  | 0.0040 |
| VASP | r2scan+rvv10 (spin) | 500 | Mn4O8 | 9.145 | 30 | −135.19733 |  | 0.1274 |
| VASP | r2scan+rvv10 (spin) | 500 | Mn2O4 | 9.145 | 39 | −67.52843 |  | 0.0041 |
| VASP | r2scan+rvv10 (spin) | 500 | Mn4O8 | 9.145 | 26 | −135.25944 |  | 0.0904 |
| VASP | r2scan+rvv10 (spin) | 500 | Mn4O8 | 9.145 | 36 | −135.24292 |  | 0.0984 |
| VASP | r2scan+rvv10 (spin) | 500 | Mn2O4 | 9.145 | 46 | −67.52791 |  | 0.0040 |
| VASP | r2scan+rvv10 (spin) | 600 | Mn4O8 | 9.107 | 8 | −135.30203 | 0.198 | 0.0148 |
| VASP | r2scan+rvv10 (spin) | 600 | Mn2O4 | 9.145 | 84 | −67.66625 | −1.633 | 0.0807 |
| VASP | r2scan+rvv10 (spin) | 500 | Sn4N16O48 | 13.207 | 5 | −551.78454 |  | 0.3441 |
| VASP | r2scan+rvv10 | 600 | Sn4N16O48 | 12.518 | 3 | −552.18328 | −0.004 | 0.0174 |
| VASP | r2scan+rvv10 | 600 | Sn4N16O48 | 12.518 | 15 | −552.18338 | −0.157 | 0.0182 |
| VASP | r2scan+rvv10 (spin) | 600 | N1O2 | 650.000 | 1 | −20.46931 | −0.001 | 0.0012 |
| VASP | r2scan+rvv10 (spin) | 600 | N1O2 | 650.000 | 1 | −20.46932 | −0.001 | 0.0010 |
| VASP | r2scan+rvv10 (spin) | 600 | N1O2 | 650.000 | 1 | −20.46931 | −0.001 | 0.0011 |
